# Self-consistent phonons for S4: TlPd2Cl5

Its self-consistent runs, the preliminary ones and those for corrections included. Energies and band edges depend on the cutoff and k-points, and different programs and functionals share no zero. A gap that is reported also takes in k-points off these meshes
| Program | Functional | Cutoff (eV) | Cell | Å³/atom | k-points | Energy (eV) | Band edges on its mesh (eV) | Pressure (GPa) | Largest force (eV/Å) |
| --- | --- | --- | --- | --- | --- | --- | --- | --- | --- |
| Our DFT code | r2scan+rvv10 | 500 | Tl2Pd4Cl10 | 23.738 | 14 | −61688.40291 | 5.4806 6.5015 | 0.020 | 0.0091 |
| Our DFT code | r2scan+rvv10 | 500 | Tl2Pd4Cl10 | 23.728 | 14 | −61688.40305 | 5.4847 6.5072 | 0.000 | 0.0006 |
| Our DFT code | r2scan+rvv10 | 500 | Tl2Pd4Cl10 | 23.728 | 61 | −61688.40347 | 5.5123 6.4448 | −0.000 | 0.0017 |
| Our DFT code | r2scan+rvv10 | 500 | Tl2Pd4Cl10 | 23.728 | 60 | −61688.40345 | 5.4828 6.4678 | −0.000 | 0.0017 |
| Our DFT code | r2scan+rvv10 | 500 | Tl4Pd8Cl20 | 24.417 | 30 | −123375.02081 | 5.1154 6.0827 | 0.126 | 1.8464 |
| Our DFT code | r2scan+rvv10 | 500 | Tl4Pd8Cl20 | 24.417 | 30 | −123375.36902 | 5.0887 6.0697 | −0.170 | 2.1233 |
| Our DFT code | r2scan+rvv10 | 500 | Tl4Pd8Cl20 | 24.417 | 30 | −123375.52818 | 5.1643 6.0400 | −0.600 | 1.5196 |
| Our DFT code | r2scan+rvv10 | 500 | Tl4Pd8Cl20 | 24.417 | 30 | −123375.18375 | 5.1485 6.0504 | −0.371 | 1.8881 |
| Our DFT code | r2scan+rvv10 | 500 | Tl4Pd8Cl20 | 24.417 | 30 | −123375.41959 | 5.2060 5.9552 | −0.451 | 1.2705 |
| Our DFT code | r2scan+rvv10 | 500 | Tl4Pd8Cl20 | 24.417 | 30 | −123375.37195 | 5.0696 6.0899 | 0.081 | 3.3555 |
| Our DFT code | r2scan+rvv10 | 500 | Tl4Pd8Cl20 | 24.417 | 30 | −123375.39022 | 5.2200 5.9157 | −1.234 | 1.4592 |
| Our DFT code | r2scan+rvv10 | 500 | Tl4Pd8Cl20 | 24.417 | 30 | −123375.18978 | 5.1719 6.0354 | 0.409 | 3.3330 |
| Our DFT code | r2scan+rvv10 | 500 | Tl4Pd8Cl20 | 24.417 | 30 | −123375.25565 | 5.1071 6.0739 | 0.086 | 2.5500 |
| Our DFT code | r2scan+rvv10 | 500 | Tl4Pd8Cl20 | 24.417 | 30 | −123375.21176 | 5.0228 6.0452 | −0.856 | 1.7145 |
| Our DFT code | r2scan+rvv10 | 500 | Tl4Pd8Cl20 | 24.417 | 30 | −123375.43103 | 5.1819 6.0386 | −0.501 | 1.2431 |
| Our DFT code | r2scan+rvv10 | 500 | Tl4Pd8Cl20 | 24.417 | 30 | −123375.46724 | 5.1532 6.1164 | −0.066 | 1.3744 |
| Our DFT code | r2scan+rvv10 | 500 | Tl4Pd8Cl20 | 24.417 | 30 | −123375.55226 | 5.0965 5.9973 | −0.375 | 1.6664 |
| Our DFT code | r2scan+rvv10 | 500 | Tl4Pd8Cl20 | 24.417 | 30 | −123375.52888 | 5.0049 6.1524 | −0.225 | 1.4725 |
